# Searches of neighbouring compositions: Sc2Ti3Si3H30

DFT here is VASP in r²SCAN+rVV10. “The potential” is a learned interatomic potential.

Sc2Ti3Si3H8, as DFT relaxed it:
C2/c; a 5.020, b 24.120, c 5.019, α 90.0, β 97.4, γ 90.0
Sc 8f 0.752 0.552 0.004
Ti 4e 0.500 0.750 0.250
Ti 8f 0.726 0.637 0.525
Si 4e 0.000 0.771 0.250
Si 8f 0.793 0.672 0.043
H 4e 0.500 0.505 0.250
H 8f 0.127 0.930 0.125
H 4e 0.500 0.996 0.250
H 8f 0.874 0.577 0.377
H 4e 0.500 0.599 0.250
H 4e 0.500 0.901 0.250
Sc has 10 H at 1.98–2.22 Å; Ti has 2 or 4 H at 1.78–3.64 Å; Si has 4 or 8 H at 2.60–4.63 Å; Ti–Si contacts of 2.56 Å. The counts for Ti and Si include H too distant to be bonded.

The relaxation of Sc2Ti3Si3H8 on the coarser k-mesh, printed by the script:
step   energy/eV  volume/Å³  force/(eV/Å)  pressure/GPa  cycles
   1  -268.69055    299.794        0.0937         0.619      11
   2  -268.70331    301.386        0.0127        -0.017      12

VASP's OSZICAR for Sc2Ti3Si3H8, on the final 7×7×3 k-mesh:
       N       E                     dE             d eps       ncg     rms          rms(c)
DAV:   1    -0.268812462637E+03   -0.26881E+03   -0.51456E+00 26016   0.162E+01    0.435E+00
DAV:   2    -0.268736054318E+03    0.76408E-01   -0.45804E-01 28104   0.797E+00    0.267E+00
DAV:   3    -0.268753785921E+03   -0.17732E-01   -0.16188E-01 29600   0.398E+00    0.179E+00
DAV:   4    -0.268734984217E+03    0.18802E-01   -0.82030E-02 28488   0.364E+00    0.848E-01
DAV:   5    -0.268730439988E+03    0.45442E-02   -0.29507E-02 28944   0.168E+00    0.358E-01
DAV:   6    -0.268727801553E+03    0.26384E-02   -0.71724E-03 28736   0.759E-01    0.771E-02
DAV:   7    -0.268727815239E+03   -0.13686E-04   -0.18826E-03 29376   0.265E-01    0.348E-02
DAV:   8    -0.268727836268E+03   -0.21029E-04   -0.33356E-04 24496   0.127E-01    0.180E-02
DAV:   9    -0.268727836297E+03   -0.29540E-07   -0.27584E-05 18804   0.493E-02
   1 F= -.26872784E+03 E0= -.26870521E+03  d E =-.452602E-01

Sc2Ti3Si3H6, as DFT relaxed it:
P-1; a 5.288, b 5.309, c 10.694, α 83.9, β 89.6, γ 77.1
Sc 2i 0.700 0.705 0.999
Sc 2i 0.822 0.269 0.539
Ti 2i 0.210 0.761 0.159
Ti 2i 0.650 0.903 0.288
Ti 2i 0.949 0.701 0.730
Si 2i 0.347 0.202 0.468
Si 2i 0.849 0.131 0.083
Si 2i 0.539 0.412 0.290
H 2i 0.722 0.057 0.710
H 2i 0.085 0.951 0.621
H 2i 0.540 0.474 0.904
H 2i 0.517 0.075 0.875
H 2i 0.952 0.492 0.884
H 2i 0.994 0.665 0.295
Sc has 4 or 6 H at 1.98–2.27 Å; Ti has 4 or 5 H at 1.78–2.05 Å; Si has 1 to 6 H at 2.12–2.92 Å; Ti–Si contacts of 2.48–2.55 Å; Ti–Ti contacts of 2.90–2.98 Å. The count for Si includes H too distant to be bonded.

The relaxation of Sc2Ti3Si3H6 on the coarser k-mesh, printed by the script:
step   energy/eV  volume/Å³  force/(eV/Å)  pressure/GPa  cycles
   1  -253.42924    288.939        0.1829           0.7      12
   2  -253.45618    290.718         0.043         0.066      12
   3  -253.45804    291.035        0.0181        -0.013      14

VASP's OSZICAR for Sc2Ti3Si3H6, on the final 7×7×3 k-mesh:
       N       E                     dE             d eps       ncg     rms          rms(c)
DAV:   1    -0.254303381499E+03   -0.25430E+03   -0.71747E+00 27952   0.243E+01    0.646E+00
DAV:   2    -0.254346388811E+03   -0.43007E-01   -0.66008E+00 28176   0.246E+01    0.720E+00
DAV:   3    -0.253596325109E+03    0.75006E+00   -0.36363E+00 26992   0.189E+01    0.358E+00
DAV:   4    -0.253486122408E+03    0.11020E+00   -0.51237E-01 26968   0.638E+00    0.200E+00
DAV:   5    -0.253514002927E+03   -0.27881E-01   -0.18837E-01 28928   0.380E+00    0.141E+00
DAV:   6    -0.253497997850E+03    0.16005E-01   -0.85667E-02 27952   0.277E+00    0.493E-01
DAV:   7    -0.253495547509E+03    0.24503E-02   -0.20056E-02 27904   0.110E+00    0.179E-01
DAV:   8    -0.253495489031E+03    0.58478E-04   -0.61863E-03 28672   0.541E-01    0.105E-01
DAV:   9    -0.253495397433E+03    0.91598E-04   -0.91889E-04 28464   0.257E-01    0.359E-02
DAV:  10    -0.253495413846E+03   -0.16413E-04   -0.16388E-04 22680   0.746E-02    0.152E-02
DAV:  11    -0.253495418893E+03   -0.50466E-05   -0.15548E-05 16344   0.441E-02
   1 F= -.25349542E+03 E0= -.25347002E+03  d E =-.507949E-01

TiH2, as DFT relaxed it:
I4/mmm; a 3.187, b 3.187, c 4.167, α 90.0, β 90.0, γ 90.0
Ti 2a 0.000 0.000 0.000
H 4d 0.500 0.000 0.250
Ti has 8 H at 1.90 Å.

The relaxation of TiH2 on the coarser k-mesh, printed by the script:
step  energy/eV  volume/Å³  force/(eV/Å)  pressure/GPa  cycles
   1  -23.42497      21.57             0        -2.792       7
   2  -23.42082     20.906             0         1.291       8
   3  -23.42722     21.002             0         1.273       8
   4  -23.42872     21.159             0        -0.026       8

VASP's OSZICAR for TiH2, on the final 13×13×15 k-mesh:
       N       E                     dE             d eps       ncg     rms          rms(c)
DAV:   1    -0.234324382574E+02   -0.23432E+02   -0.23326E-01 41348   0.600E+00    0.445E-01
DAV:   2    -0.234315134274E+02    0.92483E-03   -0.40146E-03 43944   0.145E+00    0.192E-01
DAV:   3    -0.234318107634E+02   -0.29734E-03   -0.46030E-04 42288   0.194E-01    0.101E-01
DAV:   4    -0.234320189761E+02   -0.20821E-03   -0.21056E-04 42688   0.139E-01    0.143E-02
DAV:   5    -0.234320236607E+02   -0.46846E-05   -0.79517E-06 43096   0.446E-02    0.567E-03
DAV:   6    -0.234320244708E+02   -0.81005E-06   -0.42416E-07 24936   0.128E-02
   1 F= -.23432024E+02 E0= -.23429687E+02  d E =-.467545E-02

H, as DFT relaxed it:
I4/mmm; a 3.337, b 3.337, c 4.481, α 90.0, β 90.0, γ 90.0
H 4e 0.000 0.000 0.917
H–H contacts of 0.74 Å.

The relaxation of H on the coarser k-mesh, printed by the script:
step  energy/eV  volume/Å³  force/(eV/Å)  pressure/GPa  cycles
   1   -6.82535      23.56        0.0418        -0.071       6
   2   -6.82517     23.091        0.0496        -0.036       6
   3   -6.82555     24.623        0.0082        -0.163       8
   4   -6.82559     25.058        0.0033        -0.183      10
   5   -6.82563     25.383        0.0002        -0.197       8
   6   -6.82574     25.602        0.0082        -0.185       7
   7   -6.82579     25.501             0          -0.2       7
   8   -6.82585     25.142        0.0129        -0.216       7
   9   -6.82586     24.956        0.0004         -0.19       6

VASP's OSZICAR for H, on the final 12×12×14 k-mesh:
       N       E                     dE             d eps       ncg     rms          rms(c)
DAV:   1    -0.682567062122E+01   -0.68257E+01   -0.37428E-02 14716   0.824E-01    0.790E-02
DAV:   2    -0.682577607924E+01   -0.10546E-03   -0.33707E-04 18918   0.681E-02    0.543E-02
DAV:   3    -0.682588349948E+01   -0.10742E-03   -0.19390E-04 15118   0.629E-02    0.107E-02
DAV:   4    -0.682587500511E+01    0.84944E-05   -0.16418E-05 15070   0.179E-02    0.649E-03
DAV:   5    -0.682587942151E+01   -0.44164E-05   -0.47685E-06 16522   0.105E-02    0.102E-03
DAV:   6    -0.682587900385E+01    0.41766E-06   -0.10377E-07 16858   0.145E-03
   1 F= -.68258790E+01 E0= -.68258790E+01  d E =-.757493E-16

The lowest states of the two searches for Sc2Ti3Si3H8, in the potential:
group  atoms  Å³/atom  meV/atom
C2/c      32     9.37       0.0
P1        48     9.40      10.4
P1        32     9.36      12.8
P1        48     9.41      13.9
P1        32     9.36      14.3
P1        48     9.41      15.2
P1        32     9.44      26.8
P1        32     9.45      26.8
P1        32     9.45      27.8
P1        32     9.39      29.5
P1        32     9.40      30.1
P1        32     9.40      30.2

The lowest of them:
C2/c; a 5.012, b 24.075, c 5.012, α 90.0, β 97.5, γ 90.0
Sc 8f 0.252 0.052 0.004
Ti 4e 0.000 0.250 0.250
Ti 8f 0.226 0.136 0.524
Si 4e 0.500 0.271 0.250
Si 8f 0.293 0.172 0.043
H 4e 0.000 0.006 0.250
H 8f 0.626 0.430 0.125
H 4e 0.000 0.495 0.250
H 8f 0.374 0.076 0.377
H 4e 0.000 0.098 0.250
H 4e 0.000 0.402 0.250
Sc has 10 H at 1.97–2.21 Å; Ti has 2 or 4 H at 1.78–3.65 Å; Si has 4 or 8 H at 2.60–4.63 Å; Ti–Si contacts of 2.56 Å. The counts for Ti and Si include H too distant to be bonded.

The lowest states of the two searches for Sc2Ti3Si3H6, in the potential:
group  atoms  Å³/atom  meV/atom
P-1       28    10.32       0.0
P-1       28    10.37       6.7
P1        28    10.32       9.4
P1        28    10.37      10.0
P1        28    10.28      10.9
Cm        14    10.49      12.4
P1        28    10.44      13.4
P1        28    10.44      13.7
Cm        14    10.45      13.7
P1        28    10.47      13.7
P1        28    10.47      15.0
P1        28    10.29      15.4

The lowest of them:
P-1; a 5.285, b 5.296, c 10.655, α 89.4, β 84.2, γ 76.9
Sc 2i 0.295 0.298 0.000
Sc 2i 0.732 0.178 0.461
Ti 2i 0.238 0.790 0.841
Ti 2i 0.101 0.350 0.713
Ti 2i 0.298 0.054 0.271
Si 2i 0.795 0.652 0.531
Si 2i 0.867 0.152 0.916
Si 2i 0.588 0.459 0.712
H 2i 0.945 0.276 0.291
H 2i 0.051 0.916 0.382
H 2i 0.525 0.459 0.094
H 2i 0.924 0.482 0.124
H 2i 0.509 0.048 0.116
H 2i 0.334 0.004 0.704
Sc has 4 or 6 H at 1.98–2.27 Å; Ti has 4 or 5 H at 1.79–2.09 Å; Si has 1 to 6 H at 2.12–2.92 Å; Ti–Si contacts of 2.48–2.57 Å; Ti–Ti contacts of 2.90–2.97 Å. The count for Si includes H too distant to be bonded.

The lowest of them:
Fmm2; a 5.209, b 14.409, c 14.466, α 90.0, β 90.0, γ 90.0
Sc 8c 0.500 0.181 0.056
Sc 8c 0.000 0.102 0.136
Ti 8d 0.250 0.000 0.452
Ti 8c 0.000 0.179 0.351
Ti 8c 0.000 0.397 0.275
Si 8b 0.250 0.250 0.211
Si 8c 0.000 0.337 0.448
Si 4a 0.500 0.000 0.119
Si 4a 0.000 0.000 0.293
H 8c 0.500 0.404 0.451
H 4a 0.500 0.000 0.353
H 4a 0.000 0.000 0.045
Sc has 1 H at 1.96–1.97 Å; Ti has 1 or 4 H at 1.87–1.93 Å; Si has 4 or 8 H at 2.67–4.56 Å; Ti–Ti contacts of 2.60–3.03 Å. The count for Si includes H too distant to be bonded.

The lowest states of the two searches for Sc2Ti3Si2H18, in the potential:
group  atoms  Å³/atom  meV/atom
P1        50     9.23       0.0
P1        50     9.32       1.2
P1        50     9.53       3.8
P1        50     9.26       4.3
P1        50     9.42       4.8
P1        50     9.24       5.1
P1        50     9.03      17.5
P1        50     9.07      20.2
P1        50     8.72      21.0
P1        50     9.16      21.8
P1        50     8.73      23.9
P1        50     8.75      24.5

The lowest of them:
P1; a 3.262, b 5.512, c 25.712, α 87.1, β 89.5, γ 89.9
Sc 0.585 0.742 0.304
Sc 0.555 0.296 0.714
Sc 0.085 0.255 0.302
Sc 0.055 0.824 0.702
Ti 0.070 0.528 0.509
Ti 0.077 0.890 0.411
Ti 0.563 0.666 0.604
Ti 0.571 0.028 0.508
Ti 0.577 0.385 0.412
Ti 0.063 0.176 0.605
Si 0.271 0.285 0.938
Si 0.090 0.912 0.220
Si 0.600 0.751 0.081
Si 0.095 0.723 0.142
H 0.463 0.362 0.804
H 0.021 0.272 0.986
H 0.582 0.396 0.341
H 0.095 0.235 0.105
H 0.090 0.186 0.211
H 0.076 0.547 0.434
H 0.085 0.585 0.302
H 0.569 0.689 0.531
H 0.579 0.728 0.387
H 0.562 0.330 0.630
H 0.572 0.369 0.486
H 0.056 0.498 0.738
H 0.065 0.512 0.582
H 0.558 0.641 0.678
H 0.648 0.279 0.805
H 0.552 0.934 0.734
H 0.105 0.223 0.076
H 0.515 0.060 0.938
H 0.931 0.765 0.855
H 0.602 0.974 0.046
H 0.082 0.912 0.338
H 0.603 0.537 0.048
H 0.588 0.437 0.263
H 0.576 0.046 0.434
H 0.586 0.082 0.291
H 0.069 0.187 0.531
H 0.079 0.230 0.387
H 0.062 0.831 0.625
H 0.072 0.869 0.486
H 0.059 0.169 0.676
H 0.565 0.012 0.582
H 0.514 0.510 0.938
H 0.050 0.844 0.836
H 0.049 0.126 0.750
H 0.029 0.298 0.890
H 0.094 0.464 0.160
Sc has 8 to 11 H at 1.82–2.36 Å; Ti has 8 H at 1.82–1.97 Å; Si has 1 to 4 H at 1.47–1.52 Å; H–H contacts of 0.74–0.76 Å.
